# Thermal expansion and heat capacity: Fr3Pd5, polymorph S53

Fr3Pd5 is treated as an alloy, with no charges.

The potential here is PET-MAD (pet-mad-s v1.6.0), an open one that learned r²SCAN and covers these elements. It has no spin–orbit coupling, and no bar covers that. Fr is given a mass of 223.02, and the heat and damage of radioactive decay are left out.

## Polymorph S53

The structure (P1, 16 atoms) was taken from DFT and relaxed again in PET-MAD, since phonons need a structure at rest in the forces that are used. Its volume went from 35.468 to 35.892 Å³ per atom, a change of 1.2%, and the furthest that an atom moved within the cell was 0.167 Å. The conventional cell is then a = 5.226, b = 9.666 and c = 11.552 Å, with α = 95.8°, β = 98.3° and γ = 90.3°.

The force constants come from moving each of the 16 atoms of the primitive cell by ±0.02 Å along three axes, in a supercell of 160 atoms whose shortest repeat is 18.7 Å. On a mesh of 16×8×8 wave vectors, which avoids Γ, the frequencies reach 6.98 THz and average 2.82 THz. As interpolated, the lowest is imaginary, at 0.26i THz, and the 0.27% of the modes that are imaginary or under 0.1 THz are left out of every sum.

The softest interpolated modes were calculated again in supercells that hold their wave vectors, which are given in the conventional cell's reciprocal axes.

| q | Atoms in the supercell | Lowest mode as interpolated (THz) | Calculated directly (THz) |
| --- | --- | --- | --- |
| (1/2, 1/2, 1/2) | 32 | 0.27i | 0.26i |

The harmonic modes give the following.

| T (K) | Heat capacity at a fixed cell (J/(K mol of atoms)) | Vibrational entropy (J/(K mol of atoms)) |
| --- | --- | --- |
| 50 | 14.82 | 14.01 |
| 100 | 20.64 | 26.42 |
| 150 | 22.71 | 35.25 |
| 200 | 23.59 | 41.92 |
| 250 | 24.03 | 47.23 |
| 300 | 24.28 | 51.64 |
| 350 | 24.43 | 55.39 |
| 400 | 24.53 | 58.66 |
| 450 | 24.61 | 61.56 |
| 500 | 24.66 | 64.15 |
| 600 | 24.72 | 68.65 |
| 700 | 24.76 | 72.47 |
| 800 | 24.79 | 75.78 |
| 900 | 24.81 | 78.70 |
| 1000 | 24.82 | 81.31 |

As a test, six supercells were drawn from the harmonic phonons' own distribution of displacements, with zero-point motion. This is the rms force that the harmonic constants miss in them, as a share of the whole, at the first of 100, 300 and 600 K where it passes 40%. A large share need not shift an element's mean frequency much.

| T (K) | All atoms of S53 | Pd | Fr |
| --- | --- | --- | --- |
| 300 | 31% | 28% | 43% |

Polymorph S53's thermal expansion couldn't be calculated. To first order, warming to 300 K would strain it by 1.4% in the mean and 6.0% along one direction, and that theory is used only up to 1.7% and 3%. On the 16×8×8 mesh that gives the expansion, which can miss softer modes between its points, its lowest interpolated branch reaches 0.26i THz, and so soft a branch can make the strains from warming far too large. With the force constants interpolated between the supercell's own wave vectors, S53 has imaginary modes down to 0.27i THz, which are left out of any sum that meets them. At q = (1/2, 1/2, 1/2) in the conventional cell's reciprocal axes, interpolation gives 0.27i THz, and a supercell that holds that wave vector gives 0.26i THz. So the potential has a weak instability there, and values that hang on the lowest modes are unsure. For Fr in S53 43% of the rms force isn't harmonic at 300 K, so that element's motion is rough from there. Values above room temperature assume that the phase survives. The electrons' heat capacity is left out.
